# A comparison of methods: Cr2Se2O7

The nominal charges in Cr2Se2O7 are Cr +3, Se +4 and O -2.

VASP's OUTCAR for polymorph S1, relaxed in r2SCAN+D3(BJ)
  FREE ENERGIE OF THE ION-ELECTRON SYSTEM (eV)
  ---------------------------------------------------
  free  energy   TOTEN  =      -243.87993115 eV
  energy  without entropy=     -243.87993115  energy(sigma->0) =     -243.87993115
 Edisp (eV)   -1.81934
  in kB      -7.41066    -7.09023    -7.63789     0.28796     0.08370     0.00067
  external pressure =       -7.38 kB  Pullay stress =        0.00 kB
 VOLUME and BASIS-vectors are now :
 -----------------------------------------------------------------------------
  energy-cutoff  :      600.00
  volume of cell :      276.25
      direct lattice vectors                 reciprocal lattice vectors
     5.095516369  0.008509412 -0.003121128     0.196233635 -0.009456464 -0.054073376
     0.347224455  7.222411879 -0.002984171    -0.000254105  0.138454680 -0.037366985
     2.165784065  2.029409451  7.504777170     0.000081510  0.000051122  0.133211113
  length of vectors
     5.095524430  7.230754253  8.070365773     0.203767010  0.143408697  0.133211148

VASP's OUTCAR for polymorph S1, relaxed in r2SCAN+D4
  FREE ENERGIE OF THE ION-ELECTRON SYSTEM (eV)
  ---------------------------------------------------
  free  energy   TOTEN  =      -244.15124293 eV
  energy  without entropy=     -244.15124293  energy(sigma->0) =     -244.15124293
  Edisp (eV):   -2.09230
  in kB      -7.39629    -7.17741    -7.75907     0.25437     0.05231     0.01475
  external pressure =       -7.44 kB  Pullay stress =        0.00 kB
 VOLUME and BASIS-vectors are now :
 -----------------------------------------------------------------------------
  energy-cutoff  :      600.00
  volume of cell :      275.98
      direct lattice vectors                 reciprocal lattice vectors
     5.094041604  0.008979237 -0.003834400     0.196283767 -0.009464782 -0.054066532
     0.347794948  7.220686286 -0.001400456    -0.000272290  0.138496850 -0.037414142
     2.164290394  2.030811857  7.501755114     0.000100276  0.000021017  0.133267519
  length of vectors
     5.094050961  7.229057596  8.067507638     0.203813859  0.143461736  0.133267558

VASP's OUTCAR for polymorph S1, relaxed in r2SCAN+rVV10
  FREE ENERGIE OF THE ION-ELECTRON SYSTEM (eV)
  ---------------------------------------------------
  free  energy   TOTEN  =      -237.47340495 eV
  energy  without entropy=     -237.47340495  energy(sigma->0) =     -237.47340495
  in kB      -7.13442    -8.14818    -6.84525    -0.26191    -0.07088    -0.64284
  external pressure =       -7.38 kB  Pullay stress =        0.00 kB
 VOLUME and BASIS-vectors are now :
 -----------------------------------------------------------------------------
  energy-cutoff  :      600.00
  volume of cell :      275.30
      direct lattice vectors                 reciprocal lattice vectors
     5.080388392 -0.029986050 -0.007958590     0.196689431 -0.010257091 -0.054497889
     0.376744501  7.215825670  0.001619891     0.000759232  0.138553030 -0.037376596
     2.184282479  2.012491061  7.504565410     0.000208425 -0.000040785  0.133202493
  length of vectors
     5.080483118  7.225654236  8.070917681     0.204357433  0.143507939  0.133202662

VASP's OUTCAR for polymorph S2, relaxed in r2SCAN+D3(BJ)
  FREE ENERGIE OF THE ION-ELECTRON SYSTEM (eV)
  ---------------------------------------------------
  free  energy   TOTEN  =      -243.78929467 eV
  energy  without entropy=     -243.78929467  energy(sigma->0) =     -243.78929467
 Edisp (eV)   -1.81526
  in kB      -7.09718    -7.25121    -7.25335    -0.06669     0.00633     0.00697
  external pressure =       -7.20 kB  Pullay stress =        0.00 kB
 VOLUME and BASIS-vectors are now :
 -----------------------------------------------------------------------------
  energy-cutoff  :      600.00
  volume of cell :      276.56
      direct lattice vectors                 reciprocal lattice vectors
     5.041717861 -0.001679282  0.001511050     0.198351117 -0.000559844 -0.020721840
     0.020487166  7.179599806  0.002132848     0.000056655  0.139293537 -0.034232072
     0.803560710  1.877492206  7.641023242    -0.000039241 -0.000038770  0.130886177
  length of vectors
     5.041718367  7.179629353  7.909230239     0.199431376  0.143438235  0.130886189

VASP's OUTCAR for polymorph S2, relaxed in r2SCAN+D4
  FREE ENERGIE OF THE ION-ELECTRON SYSTEM (eV)
  ---------------------------------------------------
  free  energy   TOTEN  =      -244.06383572 eV
  energy  without entropy=     -244.06383572  energy(sigma->0) =     -244.06383572
  Edisp (eV):   -2.09246
  in kB      -7.00159    -7.14467    -7.16181    -0.08986     0.00433     0.02939
  external pressure =       -7.10 kB  Pullay stress =        0.00 kB
 VOLUME and BASIS-vectors are now :
 -----------------------------------------------------------------------------
  energy-cutoff  :      600.00
  volume of cell :      276.22
      direct lattice vectors                 reciprocal lattice vectors
     5.039304235 -0.001461473  0.001639737     0.198446676 -0.000566330 -0.020735191
     0.020786840  7.177238646  0.002912604     0.000051560  0.139343105 -0.034260940
     0.803453162  1.877738522  7.638183356    -0.000042621 -0.000053013  0.130938699
  length of vectors
     5.039304713  7.177269339  7.906534255     0.199527822  0.143493259  0.130938716

VASP's OUTCAR for polymorph S2, relaxed in r2SCAN+rVV10
  FREE ENERGIE OF THE ION-ELECTRON SYSTEM (eV)
  ---------------------------------------------------
  free  energy   TOTEN  =      -237.38843167 eV
  energy  without entropy=     -237.38843167  energy(sigma->0) =     -237.38843167
  in kB      -6.68581    -6.74561    -6.80134     0.06142     0.04619    -0.05894
  external pressure =       -6.74 kB  Pullay stress =        0.00 kB
 VOLUME and BASIS-vectors are now :
 -----------------------------------------------------------------------------
  energy-cutoff  :      600.00
  volume of cell :      275.55
      direct lattice vectors                 reciprocal lattice vectors
     5.031481560 -0.000232853 -0.000413984     0.198746884 -0.000638610 -0.020701155
     0.023168386  7.175648674  0.001072630     0.000003635  0.139365325 -0.034206718
     0.800980504  1.873283820  7.632235157     0.000010780 -0.000019621  0.131026901
  length of vectors
     5.031481583  7.175686156  7.899479447     0.199823095  0.143501893  0.131026903

VASP's OUTCAR for polymorph S3, relaxed in r2SCAN+D3(BJ)
  FREE ENERGIE OF THE ION-ELECTRON SYSTEM (eV)
  ---------------------------------------------------
  free  energy   TOTEN  =      -243.59077658 eV
  energy  without entropy=     -243.59077658  energy(sigma->0) =     -243.59077658
 Edisp (eV)   -1.80811
  in kB      -7.07974    -6.90042    -6.87394     0.00068     0.00972    -0.03333
  external pressure =       -6.95 kB  Pullay stress =        0.00 kB
 VOLUME and BASIS-vectors are now :
 -----------------------------------------------------------------------------
  energy-cutoff  :      600.00
  volume of cell :      278.53
      direct lattice vectors                 reciprocal lattice vectors
     4.554373305 -0.000800481 -0.000427604     0.219573701  0.022620740  0.005835875
    -0.791970309  7.688239972 -0.003054308     0.000023007  0.130071765  0.001545270
    -0.201693342 -0.094469010  7.954850048     0.000011812  0.000051158  0.125710379
  length of vectors
     4.554373395  7.728923610  7.957967321     0.220812965  0.130080945  0.125710390

VASP's OUTCAR for polymorph S3, relaxed in r2SCAN+D4
  FREE ENERGIE OF THE ION-ELECTRON SYSTEM (eV)
  ---------------------------------------------------
  free  energy   TOTEN  =      -243.86975731 eV
  energy  without entropy=     -243.86975731  energy(sigma->0) =     -243.86975731
  Edisp (eV):   -2.09005
  in kB      -6.99931    -6.80449    -6.75094     0.01462    -0.00769    -0.01117
  external pressure =       -6.85 kB  Pullay stress =        0.00 kB
 VOLUME and BASIS-vectors are now :
 -----------------------------------------------------------------------------
  energy-cutoff  :      600.00
  volume of cell :      278.07
      direct lattice vectors                 reciprocal lattice vectors
     4.552735649 -0.000769843 -0.000402245     0.219652500  0.022626615  0.005836768
    -0.791634280  7.685449733 -0.001929768     0.000022137  0.130118667  0.001527667
    -0.201577541 -0.093273356  7.947458400     0.000011123  0.000032740  0.125827056
  length of vectors
     4.552735732  7.726113263  7.950561517     0.220891947  0.130127636  0.125827061

VASP's OUTCAR for polymorph S3, relaxed in r2SCAN+rVV10
  FREE ENERGIE OF THE ION-ELECTRON SYSTEM (eV)
  ---------------------------------------------------
  free  energy   TOTEN  =      -237.17513824 eV
  energy  without entropy=     -237.17513824  energy(sigma->0) =     -237.17513824
  in kB      -6.95793    -6.55333    -6.53701    -0.07348    -0.03717     0.03061
  external pressure =       -6.68 kB  Pullay stress =        0.00 kB
 VOLUME and BASIS-vectors are now :
 -----------------------------------------------------------------------------
  energy-cutoff  :      600.00
  volume of cell :      276.53
      direct lattice vectors                 reciprocal lattice vectors
     4.547630548  0.001489401  0.003668451     0.219882403  0.022657071  0.006085126
    -0.791983371  7.679415304  0.024674935    -0.000044200  0.130207492  0.001928670
    -0.207015449 -0.117343446  7.917291391    -0.000101744 -0.000416301  0.126296992
  length of vectors
     4.547632271  7.720185615  7.920866610     0.221130375  0.130221782  0.126297719

VASP's OUTCAR for polymorph S5, relaxed in r2SCAN+D3(BJ)
  FREE ENERGIE OF THE ION-ELECTRON SYSTEM (eV)
  ---------------------------------------------------
  free  energy   TOTEN  =      -243.70051594 eV
  energy  without entropy=     -243.70051594  energy(sigma->0) =     -243.70051594
 Edisp (eV)   -1.84523
  in kB      -7.10197    -8.10816    -7.10354     0.00000     0.00000    -0.04604
  external pressure =       -7.44 kB  Pullay stress =        0.00 kB
 VOLUME and BASIS-vectors are now :
 -----------------------------------------------------------------------------
  energy-cutoff  :      600.00
  volume of cell :      273.07
      direct lattice vectors                 reciprocal lattice vectors
     4.610641608  0.000000000 -0.000094609     0.216889719  0.000000000  0.008059513
     0.000000000  5.818926580  0.000000000     0.000000000  0.171853002  0.000000000
    -0.378217347  0.000000000 10.178215032     0.000002016  0.000000000  0.098249129
  length of vectors
     4.610641609  5.818926580 10.185239791     0.217039411  0.171853002  0.098249129

VASP's OUTCAR for polymorph S5, relaxed in r2SCAN+D4
  FREE ENERGIE OF THE ION-ELECTRON SYSTEM (eV)
  ---------------------------------------------------
  free  energy   TOTEN  =      -243.97542534 eV
  energy  without entropy=     -243.97542534  energy(sigma->0) =     -243.97542534
  Edisp (eV):   -2.12229
  in kB      -7.08492    -8.11789    -7.09771     0.00000     0.00000    -0.07014
  external pressure =       -7.43 kB  Pullay stress =        0.00 kB
 VOLUME and BASIS-vectors are now :
 -----------------------------------------------------------------------------
  energy-cutoff  :      600.00
  volume of cell :      272.76
      direct lattice vectors                 reciprocal lattice vectors
     4.608401392  0.000000000 -0.001035524     0.216996809  0.000000000  0.008107037
     0.000000000  5.817643002  0.000000000     0.000000000  0.171890919  0.000000000
    -0.380104609  0.000000000 10.174060291     0.000022086  0.000000000  0.098290001
  length of vectors
     4.608401508  5.817643002 10.181158201     0.217148196  0.171890919  0.098290003

VASP's OUTCAR for polymorph S5, relaxed in r2SCAN+rVV10
  FREE ENERGIE OF THE ION-ELECTRON SYSTEM (eV)
  ---------------------------------------------------
  free  energy   TOTEN  =      -237.28399761 eV
  energy  without entropy=     -237.28399761  energy(sigma->0) =     -237.28399761
  in kB      -5.94421    -7.34034    -6.24168     0.00000     0.00000    -0.15885
  external pressure =       -6.51 kB  Pullay stress =        0.00 kB
 VOLUME and BASIS-vectors are now :
 -----------------------------------------------------------------------------
  energy-cutoff  :      600.00
  volume of cell :      270.95
      direct lattice vectors                 reciprocal lattice vectors
     4.603254085  0.000000000 -0.004361437     0.217245100  0.000000000  0.007886287
    -0.000000000  5.809564447  0.000000000     0.000000000  0.172129944  0.000000000
    -0.367804603 -0.000000000 10.131986241     0.000093516  0.000000000  0.098700726
  length of vectors
     4.603256151  5.809564447 10.138659942     0.217388195  0.172129944  0.098700770

VASP's OUTCAR for polymorph S7, relaxed in r2SCAN+D3(BJ)
  FREE ENERGIE OF THE ION-ELECTRON SYSTEM (eV)
  ---------------------------------------------------
  free  energy   TOTEN  =      -243.66375892 eV
  energy  without entropy=     -243.66375892  energy(sigma->0) =     -243.66375892
 Edisp (eV)   -1.77351
  in kB      -7.17659    -7.21644    -7.26726     0.00000    -0.00000    -0.03066
  external pressure =       -7.22 kB  Pullay stress =        0.00 kB
 VOLUME and BASIS-vectors are now :
 -----------------------------------------------------------------------------
  energy-cutoff  :      600.00
  volume of cell :      283.71
      direct lattice vectors                 reciprocal lattice vectors
    -1.095955527  0.000000000  3.772325063     0.000136562 -0.000000000  0.265128177
     6.861168498 -5.481624508 -0.003534034     0.072884791 -0.091213836  0.021174869
     6.861168498  5.481624508 -0.003534034     0.072884791  0.091213836  0.021174869
  length of vectors
     3.928301782  8.782018725  8.782018725     0.265128212  0.118661417  0.118661417

VASP's OUTCAR for polymorph S7, relaxed in r2SCAN+D4
  FREE ENERGIE OF THE ION-ELECTRON SYSTEM (eV)
  ---------------------------------------------------
  free  energy   TOTEN  =      -243.93364665 eV
  energy  without entropy=     -243.93364665  energy(sigma->0) =     -243.93364665
  Edisp (eV):   -2.04520
  in kB      -7.19593    -7.24865    -7.33721     0.00000    -0.00000    -0.04801
  external pressure =       -7.26 kB  Pullay stress =        0.00 kB
 VOLUME and BASIS-vectors are now :
 -----------------------------------------------------------------------------
  energy-cutoff  :      600.00
  volume of cell :      283.46
      direct lattice vectors                 reciprocal lattice vectors
    -1.095315621  0.000000000  3.770741570     0.000104643 -0.000000000  0.265230220
     6.860008118 -5.479691801 -0.002706517     0.072894565 -0.091246008  0.021174232
     6.860008118  5.479691801 -0.002706517     0.072894565  0.091246008  0.021174232
  length of vectors
     3.926602641  8.779905519  8.779905519     0.265230241  0.118692037  0.118692037

VASP's OUTCAR for polymorph S7, relaxed in r2SCAN+rVV10
  FREE ENERGIE OF THE ION-ELECTRON SYSTEM (eV)
  ---------------------------------------------------
  free  energy   TOTEN  =      -237.23862780 eV
  energy  without entropy=     -237.23862780  energy(sigma->0) =     -237.23862780
  in kB      -6.83951    -6.80648    -7.31151    -0.00000     0.00000     0.13181
  external pressure =       -6.99 kB  Pullay stress =        0.00 kB
 VOLUME and BASIS-vectors are now :
 -----------------------------------------------------------------------------
  energy-cutoff  :      600.00
  volume of cell :      283.09
      direct lattice vectors                 reciprocal lattice vectors
    -1.095033347 -0.000000000  3.768772475    -0.000118748  0.000000000  0.265303882
     6.856986491 -5.476607327  0.003069128     0.072908848 -0.091297398  0.021183985
     6.856986491  5.476607327  0.003069128     0.072908848  0.091297398  0.021183985
  length of vectors
     3.924632976  8.775619692  8.775619692     0.265303908  0.118742057  0.118742057

VASP's OUTCAR for polymorph S4, relaxed in r2SCAN+D3(BJ)
  FREE ENERGIE OF THE ION-ELECTRON SYSTEM (eV)
  ---------------------------------------------------
  free  energy   TOTEN  =      -243.62607633 eV
  energy  without entropy=     -243.62607633  energy(sigma->0) =     -243.62607633
 Edisp (eV)   -1.87884
  in kB      -8.14593    -7.65003    -7.93825     0.41069    -0.15806    -0.03916
  external pressure =       -7.91 kB  Pullay stress =        0.00 kB
 VOLUME and BASIS-vectors are now :
 -----------------------------------------------------------------------------
  energy-cutoff  :      600.00
  volume of cell :      267.43
      direct lattice vectors                 reciprocal lattice vectors
     5.063279730 -0.002229202  0.003174897     0.197473706 -0.045132396  0.010953562
     1.631406072  7.138084045 -0.000088391     0.000093423  0.140071636 -0.050640785
     0.200906363  2.674604527  7.398285857    -0.000084743  0.000021042  0.135161140
  length of vectors
     5.063281216  7.322139688  7.869466714     0.202861476  0.148944826  0.135161168

VASP's OUTCAR for polymorph S4, relaxed in r2SCAN+D4
  FREE ENERGIE OF THE ION-ELECTRON SYSTEM (eV)
  ---------------------------------------------------
  free  energy   TOTEN  =      -243.90109532 eV
  energy  without entropy=     -243.90109532  energy(sigma->0) =     -243.90109532
  Edisp (eV):   -2.15608
  in kB      -7.96121    -7.60538    -7.78847     0.31139    -0.12001     0.03687
  external pressure =       -7.79 kB  Pullay stress =        0.00 kB
 VOLUME and BASIS-vectors are now :
 -----------------------------------------------------------------------------
  energy-cutoff  :      600.00
  volume of cell :      267.07
      direct lattice vectors                 reciprocal lattice vectors
     5.062066994 -0.002592890  0.002829130     0.197518518 -0.045122547  0.010968285
     1.630502317  7.136926400 -0.001650734     0.000100066  0.140081760 -0.050660638
     0.200163239  2.672699645  7.390678773    -0.000075587  0.000048561  0.135290056
  length of vectors
     5.062068449  7.320809994  7.861648774     0.202903703  0.148961102  0.135290085

VASP's OUTCAR for polymorph S4, relaxed in r2SCAN+rVV10
  FREE ENERGIE OF THE ION-ELECTRON SYSTEM (eV)
  ---------------------------------------------------
  free  energy   TOTEN  =      -237.24319011 eV
  energy  without entropy=     -237.24319011  energy(sigma->0) =     -237.24319011
  in kB      -6.54837    -6.24919    -6.06824    -0.37299    -0.02723    -0.03665
  external pressure =       -6.29 kB  Pullay stress =        0.00 kB
 VOLUME and BASIS-vectors are now :
 -----------------------------------------------------------------------------
  energy-cutoff  :      600.00
  volume of cell :      265.89
      direct lattice vectors                 reciprocal lattice vectors
     5.059992485 -0.006301537 -0.007413776     0.197587846 -0.045550249  0.010798128
     1.642369196  7.124999903  0.003086141     0.000100458  0.140349696 -0.050730408
     0.211454825  2.665503899  7.374746679     0.000198592 -0.000104524  0.135629963
  length of vectors
     5.060001840  7.311840378  7.844521194     0.203057583  0.149236797  0.135630148

VASP's OUTCAR for polymorph S12, relaxed in r2SCAN+D3(BJ)
  FREE ENERGIE OF THE ION-ELECTRON SYSTEM (eV)
  ---------------------------------------------------
  free  energy   TOTEN  =      -243.58516652 eV
  energy  without entropy=     -243.58516652  energy(sigma->0) =     -243.58516652
 Edisp (eV)   -1.78234
  in kB      -7.52915    -7.11876    -6.87869     0.03199    -0.06301    -0.07287
  external pressure =       -7.18 kB  Pullay stress =        0.00 kB
 VOLUME and BASIS-vectors are now :
 -----------------------------------------------------------------------------
  energy-cutoff  :      600.00
  volume of cell :      282.37
      direct lattice vectors                 reciprocal lattice vectors
     3.934733177 -0.000699002  0.003305042     0.254099288  0.042822720  0.065667777
    -1.435425020  8.519307975 -0.001210059     0.000002994  0.117383951  0.021262316
    -1.919533663 -1.525539489  8.422393946    -0.000099711  0.000000061  0.118708374
  length of vectors
     3.934734627  8.639389725  8.772035112     0.265918202  0.119294082  0.118708416

VASP's OUTCAR for polymorph S12, relaxed in r2SCAN+D4
  FREE ENERGIE OF THE ION-ELECTRON SYSTEM (eV)
  ---------------------------------------------------
  free  energy   TOTEN  =      -243.85656148 eV
  energy  without entropy=     -243.85656148  energy(sigma->0) =     -243.85656148
  Edisp (eV):   -2.05555
  in kB      -7.29181    -6.91183    -6.66382     0.02817    -0.04769    -0.07415
  external pressure =       -6.96 kB  Pullay stress =        0.00 kB
 VOLUME and BASIS-vectors are now :
 -----------------------------------------------------------------------------
  energy-cutoff  :      600.00
  volume of cell :      282.08
      direct lattice vectors                 reciprocal lattice vectors
     3.932594749 -0.000249301  0.003739118     0.254225320  0.042808804  0.065661185
    -1.433671878  8.517261518 -0.002102998    -0.000012788  0.117411730  0.021278249
    -1.917731362 -1.526149071  8.420019918    -0.000112898  0.000010315  0.118740721
  length of vectors
     3.932596535  8.637080713  8.769467486     0.266034769  0.119324258  0.118740775

VASP's OUTCAR for polymorph S12, relaxed in r2SCAN+rVV10
  FREE ENERGIE OF THE ION-ELECTRON SYSTEM (eV)
  ---------------------------------------------------
  free  energy   TOTEN  =      -237.16077710 eV
  energy  without entropy=     -237.16077710  energy(sigma->0) =     -237.16077710
  in kB      -7.93915    -7.55938    -7.58014    -0.11419    -0.04152     0.09066
  external pressure =       -7.69 kB  Pullay stress =        0.00 kB
 VOLUME and BASIS-vectors are now :
 -----------------------------------------------------------------------------
  energy-cutoff  :      600.00
  volume of cell :      281.69
      direct lattice vectors                 reciprocal lattice vectors
     3.931020986 -0.003382077  0.002121120     0.254387756  0.042527414  0.066107768
    -1.425239361  8.514023370  0.007322088     0.000089507  0.117449872  0.021389620
    -1.930924385 -1.531099187  8.415307705    -0.000064198 -0.000112911  0.118795794
  length of vectors
     3.931023013  8.632494123  8.768702154     0.266255420  0.119381725  0.118795865

VASP's OUTCAR for polymorph S31, relaxed in r2SCAN+D3(BJ)
  FREE ENERGIE OF THE ION-ELECTRON SYSTEM (eV)
  ---------------------------------------------------
  free  energy   TOTEN  =      -243.21240165 eV
  energy  without entropy=     -243.21240165  energy(sigma->0) =     -243.21240165
 Edisp (eV)   -1.93285
  in kB      -8.17751    -8.07636    -7.85295    -0.02190     0.05978    -0.05641
  external pressure =       -8.04 kB  Pullay stress =        0.00 kB
 VOLUME and BASIS-vectors are now :
 -----------------------------------------------------------------------------
  energy-cutoff  :      600.00
  volume of cell :      260.39
      direct lattice vectors                 reciprocal lattice vectors
     4.600790673 -0.001903960 -0.000419443     0.217357551  0.003707031  0.022733840
    -0.095227996  5.573446274  0.001653213     0.000075229  0.179420301  0.010741715
    -1.051739722 -0.607511636 10.154713532     0.000008966 -0.000029057  0.098475627
  length of vectors
     4.600791086  5.574259994 10.227093123     0.218574643  0.179741577  0.098475631

VASP's OUTCAR for polymorph S31, relaxed in r2SCAN+D4
  FREE ENERGIE OF THE ION-ELECTRON SYSTEM (eV)
  ---------------------------------------------------
  free  energy   TOTEN  =      -243.49909766 eV
  energy  without entropy=     -243.49909766  energy(sigma->0) =     -243.49909766
  Edisp (eV):   -2.22175
  in kB      -8.01937    -7.86005    -7.53325     0.02569     0.06311    -0.05563
  external pressure =       -7.80 kB  Pullay stress =        0.00 kB
 VOLUME and BASIS-vectors are now :
 -----------------------------------------------------------------------------
  energy-cutoff  :      600.00
  volume of cell :      260.10
      direct lattice vectors                 reciprocal lattice vectors
     4.599752881 -0.001913199 -0.000862280     0.217408795  0.003710812  0.022767522
    -0.095218219  5.571555216  0.001154395     0.000076671  0.179482180  0.010763915
    -1.052475515 -0.608224880 10.149301320     0.000018462 -0.000020099  0.098529660
  length of vectors
     4.599753359  5.572368918 10.221837384     0.218629171  0.179804673  0.098529664

VASP's OUTCAR for polymorph S31, relaxed in r2SCAN+rVV10
  FREE ENERGIE OF THE ION-ELECTRON SYSTEM (eV)
  ---------------------------------------------------
  free  energy   TOTEN  =      -236.83760353 eV
  energy  without entropy=     -236.83760353  energy(sigma->0) =     -236.83760353
  in kB      -6.79464    -6.74081    -6.98820    -0.12094    -0.11341     0.00063
  external pressure =       -6.84 kB  Pullay stress =        0.00 kB
 VOLUME and BASIS-vectors are now :
 -----------------------------------------------------------------------------
  energy-cutoff  :      600.00
  volume of cell :      258.77
      direct lattice vectors                 reciprocal lattice vectors
     4.597530781  0.008502283 -0.000521774     0.217503146  0.004054937  0.022780149
    -0.103149822  5.565318542 -0.005777212    -0.000331093  0.179689155  0.010652059
    -1.048068154 -0.601490530 10.113942861     0.000011032  0.000102850  0.098880668
  length of vectors
     4.597538672  5.566277368 10.185876394     0.218730419  0.180004912  0.098880722

VASP's OUTCAR for Cr2O3, relaxed in r2SCAN+D3(BJ)
  FREE ENERGIE OF THE ION-ELECTRON SYSTEM (eV)
  ---------------------------------------------------
  free  energy   TOTEN  =      -128.59403529 eV
  energy  without entropy=     -128.59403529  energy(sigma->0) =     -128.59403529
 Edisp (eV)   -1.01054
  in kB     -17.60688   -17.60688   -17.76229    -0.00000    -0.00000    -0.00000
  external pressure =      -17.66 kB  Pullay stress =        0.00 kB
 VOLUME and BASIS-vectors are now :
 -----------------------------------------------------------------------------
  energy-cutoff  :      600.00
  volume of cell :       96.87
      direct lattice vectors                 reciprocal lattice vectors
    -4.987511790 -0.000000000 -0.000000000    -0.200500779 -0.115759179  0.148261651
     2.493755895 -4.319311912 -0.000000000     0.000000000 -0.231518358  0.074130826
     2.493755895  1.439770637  4.496554982    -0.000000000 -0.000000000  0.222392477
  length of vectors
     4.987511790  4.987511790  5.339547233     0.274922293  0.243096954  0.222392477

VASP's OUTCAR for Cr2O3, relaxed in r2SCAN+D4
  FREE ENERGIE OF THE ION-ELECTRON SYSTEM (eV)
  ---------------------------------------------------
  free  energy   TOTEN  =      -128.85842130 eV
  energy  without entropy=     -128.85842130  energy(sigma->0) =     -128.85842130
  Edisp (eV):   -1.27618
  in kB     -17.87211   -17.87211   -17.91882     0.00000     0.00000    -0.00000
  external pressure =      -17.89 kB  Pullay stress =        0.00 kB
 VOLUME and BASIS-vectors are now :
 -----------------------------------------------------------------------------
  energy-cutoff  :      600.00
  volume of cell :       96.75
      direct lattice vectors                 reciprocal lattice vectors
    -2.492884141  4.317801990 -0.000000000    -0.200570894  0.115799659  0.074172458
     2.492884141  4.317801990 -0.000000000     0.200570894  0.115799659 -0.148344916
    -2.492884141 -1.439267330 -4.494031117     0.000000000 -0.000000000 -0.222517373
  length of vectors
     4.985768282  4.985768282  5.336879001     0.243186755  0.275035377  0.222517373

VASP's OUTCAR for Cr2O3, relaxed in r2SCAN+rVV10
  FREE ENERGIE OF THE ION-ELECTRON SYSTEM (eV)
  ---------------------------------------------------
  free  energy   TOTEN  =      -125.20709997 eV
  energy  without entropy=     -125.20709997  energy(sigma->0) =     -125.20709997
  in kB     -17.53407   -17.53407   -17.26682    -0.00000    -0.00000     0.00000
  external pressure =      -17.44 kB  Pullay stress =        0.00 kB
 VOLUME and BASIS-vectors are now :
 -----------------------------------------------------------------------------
  energy-cutoff  :      600.00
  volume of cell :       96.87
      direct lattice vectors                 reciprocal lattice vectors
    -4.988924829 -0.000000000 -0.000000000    -0.200443990 -0.115726392  0.148345322
     2.494462415 -4.320535640 -0.000000000     0.000000000 -0.231452784  0.074172661
     2.494462415  1.440178547  4.494018814    -0.000000000 -0.000000000  0.222517983
  length of vectors
     4.988924829  4.988924829  5.337851823     0.274912214  0.243047268  0.222517983

VASP's OUTCAR for Cr2Se3O9, relaxed in r2SCAN+D3(BJ)
  FREE ENERGIE OF THE ION-ELECTRON SYSTEM (eV)
  ---------------------------------------------------
  free  energy   TOTEN  =      -302.24585049 eV
  energy  without entropy=     -302.24585049  energy(sigma->0) =     -302.24585049
 Edisp (eV)   -2.15604
  in kB      -5.83967    -5.83967    -5.96984     0.00300    -0.00000     0.00000
  external pressure =       -5.88 kB  Pullay stress =        0.00 kB
 VOLUME and BASIS-vectors are now :
 -----------------------------------------------------------------------------
  energy-cutoff  :      600.00
  volume of cell :      382.82
      direct lattice vectors                 reciprocal lattice vectors
     0.000000000  0.000000000  7.301160422     0.000000000  0.000000000  0.136964529
     7.780983755 -0.000000000  0.000000000     0.128518454  0.074200164  0.000000000
    -3.890491878  6.738529598  0.000000000     0.000000000  0.148400328  0.000000000
  length of vectors
     7.301160422  7.780983755  7.780983755     0.136964529  0.148400328  0.148400328

VASP's OUTCAR for Cr2Se3O9, relaxed in r2SCAN+D4
  FREE ENERGIE OF THE ION-ELECTRON SYSTEM (eV)
  ---------------------------------------------------
  free  energy   TOTEN  =      -302.53064171 eV
  energy  without entropy=     -302.53064171  energy(sigma->0) =     -302.53064171
  Edisp (eV):   -2.44323
  in kB      -5.78639    -5.78639    -5.93246     0.00300    -0.00000     0.00000
  external pressure =       -5.84 kB  Pullay stress =        0.00 kB
 VOLUME and BASIS-vectors are now :
 -----------------------------------------------------------------------------
  energy-cutoff  :      600.00
  volume of cell :      382.37
      direct lattice vectors                 reciprocal lattice vectors
     0.000000000  0.000000000  7.299306999    -0.000000000 -0.000000000  0.136999307
     7.777472939 -0.000000000  0.000000000     0.128576468  0.074233658 -0.000000000
    -3.888736470  6.735489142  0.000000000     0.000000000  0.148467317 -0.000000000
  length of vectors
     7.299306999  7.777472939  7.777472939     0.136999307  0.148467317  0.148467317

VASP's OUTCAR for Cr2Se3O9, relaxed in r2SCAN+rVV10
  FREE ENERGIE OF THE ION-ELECTRON SYSTEM (eV)
  ---------------------------------------------------
  free  energy   TOTEN  =      -294.27185194 eV
  energy  without entropy=     -294.27185194  energy(sigma->0) =     -294.27185194
  in kB      -5.40557    -5.40557    -6.05838    -0.00293    -0.00000     0.00000
  external pressure =       -5.62 kB  Pullay stress =        0.00 kB
 VOLUME and BASIS-vectors are now :
 -----------------------------------------------------------------------------
  energy-cutoff  :      600.00
  volume of cell :      379.71
      direct lattice vectors                 reciprocal lattice vectors
     0.000000000  0.000000000  7.294195641    -0.000000000 -0.000000000  0.137095308
     7.753053287 -0.000000000  0.000000000     0.128981443  0.074467471 -0.000000000
    -3.876526643  6.714341103  0.000000000     0.000000000  0.148934942 -0.000000000
  length of vectors
     7.294195641  7.753053287  7.753053287     0.137095308  0.148934942  0.148934942

VASP's OUTCAR for SeO2 gas, relaxed in r2SCAN+D3(BJ)
  FREE ENERGIE OF THE ION-ELECTRON SYSTEM (eV)
  ---------------------------------------------------
  free  energy   TOTEN  =       -27.31605926 eV
  energy  without entropy=      -27.31605926  energy(sigma->0) =      -27.31605926
 Edisp (eV)   -0.01006
  in kB      -0.03732    -0.03446    -0.04935    -0.00560    -0.00912    -0.00807
  external pressure =       -0.04 kB  Pullay stress =        0.00 kB
 VOLUME and BASIS-vectors are now :
 -----------------------------------------------------------------------------
  energy-cutoff  :      600.00
  volume of cell :     2122.99
      direct lattice vectors                 reciprocal lattice vectors
    12.695640000 -0.000000000 -0.000000000     0.078767199 -0.000000000 -0.000000000
     0.000000000 12.916250000  0.000000000     0.000000000  0.077421852 -0.000000000
     0.000000000  0.000000000 12.946640000     0.000000000 -0.000000000  0.077240118
  length of vectors
    12.695640000 12.916250000 12.946640000     0.078767199  0.077421852  0.077240118

VASP's OUTCAR for SeO2 gas, relaxed in r2SCAN+D4
  FREE ENERGIE OF THE ION-ELECTRON SYSTEM (eV)
  ---------------------------------------------------
  free  energy   TOTEN  =       -27.31687349 eV
  energy  without entropy=      -27.31687349  energy(sigma->0) =      -27.31687349
  Edisp (eV):   -0.01088
  in kB      -0.03767    -0.03487    -0.04980    -0.00585    -0.00929    -0.00805
  external pressure =       -0.04 kB  Pullay stress =        0.00 kB
 VOLUME and BASIS-vectors are now :
 -----------------------------------------------------------------------------
  energy-cutoff  :      600.00
  volume of cell :     2122.99
      direct lattice vectors                 reciprocal lattice vectors
    12.695640000  0.000000000  0.000000000     0.078767199 -0.000000000 -0.000000000
     0.000000000 12.916250000  0.000000000     0.000000000  0.077421852 -0.000000000
     0.000000000  0.000000000 12.946640000     0.000000000 -0.000000000  0.077240118
  length of vectors
    12.695640000 12.916250000 12.946640000     0.078767199  0.077421852  0.077240118

VASP's OUTCAR for SeO2 gas, relaxed in r2SCAN+rVV10
  FREE ENERGIE OF THE ION-ELECTRON SYSTEM (eV)
  ---------------------------------------------------
  free  energy   TOTEN  =       -26.50322958 eV
  energy  without entropy=      -26.50322958  energy(sigma->0) =      -26.50322958
  in kB      -0.03895    -0.03823    -0.05064    -0.00830    -0.01180    -0.01026
  external pressure =       -0.04 kB  Pullay stress =        0.00 kB
 VOLUME and BASIS-vectors are now :
 -----------------------------------------------------------------------------
  energy-cutoff  :      600.00
  volume of cell :     2122.99
      direct lattice vectors                 reciprocal lattice vectors
    12.695640000  0.000000000  0.000000000     0.078767199 -0.000000000 -0.000000000
     0.000000000 12.916250000 -0.000000000    -0.000000000  0.077421852  0.000000000
     0.000000000 -0.000000000 12.946640000    -0.000000000  0.000000000  0.077240118
  length of vectors
    12.695640000 12.916250000 12.946640000     0.078767199  0.077421852  0.077240118
